# The study of a defect for F1-1: Ca3Sc2P4O16

Its self-consistent runs, the preliminary ones and those for corrections included. Energies and band edges depend on the cutoff and k-points, and different programs and functionals share no zero. A gap that is reported also takes in k-points off these meshes
| Program | Functional | Cutoff (eV) | Cell | Å³/atom | k-points | Energy (eV) | Band edges on its mesh (eV) | Pressure (GPa) | Largest force (eV/Å) |
| --- | --- | --- | --- | --- | --- | --- | --- | --- | --- |
| Our DFT code | r2scan+rvv10 | 500 | Ca6Sc4P8O32 | 12.621 | 10 | −43813.46062 | 4.8221 9.8444 | 0.367 | 0.0833 |
| Our DFT code | r2scan+rvv10 | 500 | Ca6Sc4P8O32 | 12.652 | 10 | −43813.46331 | 4.7976 9.8085 | −0.000 | 0.0037 |
| Our DFT code | r2scan+rvv10 | 500 | Ca6Sc4P8O32 | 12.652 | 38 | −43813.46349 | 4.7984 9.8081 | −0.000 | 0.0038 |
| Our DFT code | r2scan (the frozen core as stored) | 500 | Ca6Sc4P8O32 | 12.652 | 10 | −43833.65210 | 4.8078 9.8180 | 0.813 | 0.0870 |
| Our DFT code | r2scan (the frozen core as stored) | 500 | Ca6Sc4P8O32 | 12.652 | 38 | −43833.65227 | 4.8086 9.8177 | 0.814 | 0.0870 |
| Our DFT code | r2scan (the frozen core as stored) | 500 | Ca6Sc4P8O32 | 12.652 | 38 | −43833.65227 | 4.8086 9.8177 |  |  |
| Our DFT code | hse06 (the frozen core as stored) | 500 | Ca6Sc4P8O32 | 12.652 | 6 | −43719.63850 | 4.0229 10.4968 |  |  |
| Our DFT code | r2scan (the frozen core as stored) | 500 | Ca6Sc4P8O32 | 12.652 | 16 | −43833.65229 | 4.8037 9.8167 | 0.813 | 0.0870 |
| VASP | r2scan | 420 | Ca6Sc4P8O32 | 12.652 | 16 | −508.50855 |  | −1.677 | 0.2840 |
| VASP | r2scan+rvv10 | 420 | Ca6Sc4P8O32 | 12.652 | 16 | −499.00305 |  | −2.586 | 0.2350 |
| Our DFT code | r2scan | 500 | Ca6Sc4P8O32 | 12.652 | 10 | −43833.68879 | 4.8114 9.8227 | 0.928 | 0.0632 |
| Our DFT code | r2scan | 500 | Ca6Sc4P8O32 | 12.652 | 38 | −43833.68897 | 4.8121 9.8224 | 0.928 | 0.0632 |
| Our DFT code | r2scan | 500 | Ca6Sc4P8O32 | 12.652 | 10 | −43833.68879 | 4.8114 9.8227 |  |  |
| VASP | r2scan+rvv10 | 420 | Ca1 | 43.109 | 56 | −6.74479 |  | −0.135 | 0.0000 |
| VASP | r2scan+rvv10 | 420 | P4 | 20.719 | 50 | −35.57264 |  | −1.224 | 0.0404 |
| VASP | r2scan+rvv10 | 420 | Sc2 | 24.910 | 100 | −22.16573 |  | −0.393 | 0.0000 |
| Our DFT code | r2scan+rvv10 (spin) | 500 | Ca3P2O8 | 11.381 | 16 | −11546.64637 | 6.8013 13.1809 | −1.328 | 0.0144 |
| Our DFT code | r2scan+rvv10 | 500 | Ca3P2O8 | 11.251 | 10 | −11546.65399 | 6.9587 13.2826 | 0.029 | 0.0236 |
| Our DFT code | r2scan+rvv10 | 500 | Ca3P2O8 | 11.251 | 32 | −11546.65405 | 6.9436 13.3130 | 0.030 | 0.0239 |
| Our DFT code | r2scan+rvv10 (spin) | 500 | Sc2P2O8 | 10.511 | 13 | −10360.87535 | 6.7335 11.9161 | −1.443 | 0.0959 |
| Our DFT code | r2scan+rvv10 | 500 | Sc2P2O8 | 10.400 | 9 | −10360.88378 | 6.8759 12.1430 | −0.007 | 0.0049 |
| Our DFT code | r2scan+rvv10 | 500 | Sc2P2O8 | 10.400 | 40 | −10360.88389 | 6.8759 12.1147 | −0.006 | 0.0049 |
| Our DFT code | r2scan+rvv10 (spin) | 500 | Ca8P8O28 | 13.159 | 10 | −36608.33327 | 4.1323 10.2927 | −1.939 | 0.0755 |
| Our DFT code | r2scan+rvv10 | 500 | Ca8P8O28 | 12.811 | 6 | −36608.42959 | 4.4534 10.6897 | 0.003 | 0.0157 |
| Our DFT code | r2scan+rvv10 | 500 | Ca8P8O28 | 12.811 | 26 | −36608.42968 | 4.4541 10.6897 | 0.003 | 0.0156 |
| Our DFT code | r2scan+rvv10 (spin) | 500 | Ca10P6O26 | 12.525 | 8 | −37599.60118 | 6.6424 9.8023 | −1.013 | 0.2493 |
| Our DFT code | r2scan+rvv10 | 500 | Ca10P6O26 | 12.178 | 4 | −37600.01666 | 7.0518 10.7355 | −0.055 | 0.0495 |
| Our DFT code | r2scan+rvv10 | 500 | Ca10P6O26 | 12.178 | 20 | −37600.01675 | 7.0517 10.6190 | −0.054 | 0.0494 |
| Our DFT code | r2scan+rvv10 (spin) | 500 | Ca10P6O28 | 12.129 | 9 | −38731.25439 |  | −1.870 | 0.5061 |
| Our DFT code | r2scan+rvv10 (spin) | 500 | Ca10P6O28 | 11.876 | 9 | −38731.37175 |  | −0.002 | 0.0090 |
| Our DFT code | r2scan+rvv10 | 420 | Ca10P6O28 | 11.876 | 9 | −38730.85676 |  | −0.123 | 0.1764 |
| Our DFT code | r2scan+rvv10 (spin) | 420 | Ca10P6O28 | 11.876 | 9 | −38731.29624 | 7.1419 7.5169 | −0.019 | 0.0253 |
| Our DFT code | r2scan+rvv10 (spin) | 420 | Ca10P6O28 | 11.876 | 13 | −38731.29512 |  | −0.024 | 0.0315 |
| Our DFT code | r2scan+rvv10 (spin) | 500 | Ca10P6O28 | 11.876 | 24 | −38731.41350 | 7.1984 7.4563 | −0.018 | 0.0180 |
| Our DFT code | r2scan+rvv10 (spin) | 500 | Sc16O24 | 11.878 | 4 | −47969.94564 | 7.9985 12.4301 | −0.937 | 0.0307 |
| Our DFT code | r2scan+rvv10 | 500 | Sc16O24 | 11.811 | 4 | −47969.95374 | 8.0688 12.5037 | 0.068 | 0.0071 |
| Our DFT code | r2scan+rvv10 | 500 | Sc16O24 | 11.811 | 11 | −47969.95419 | 8.0689 12.5036 | 0.068 | 0.0071 |

Its other runs
| Program | Run | Functional | Cutoff or basis | Atoms | k-mesh | Charge | Energy (eV) | Levels round the gap (eV) |
| --- | --- | --- | --- | --- | --- | --- | --- | --- |
| VASP | supercell | pbesol | 300 eV | 100 | one point |  | −794.13765 | 1.981 1.995 6.537 6.582 |
| VASP | supercell | pbesol | 300 eV | 99 | one point | -2 | −777.27968 | 1.913 2.070 6.345 6.372 |
| VASP | supercell | pbesol | 300 eV | 99 | one point | -2 | −777.88215 | 1.886 1.990 6.429 6.501 |
| VASP | supercell | pbesol | 300 eV | 99 | one point | -2 | −778.41138 | 2.006 2.153 6.407 6.502 |
| VASP | supercell | pbesol | 300 eV | 99 | one point |  | −782.12923 | 1.695 1.737 1.744 6.373 |
| VASP | supercell | pbesol | 300 eV | 99 | one point |  | −780.40321 | 1.902 2.068 2.502 6.277 |
| VASP | supercell | pbesol | 300 eV | 99 | one point |  | −782.24797 | 1.701 1.725 6.361 6.454; 1.736 1.756 1.805 1.860 |
| VASP | supercell | pbesol | 300 eV | 99 | one point | -1 | −780.40667 | 1.746 1.764 6.356 6.455; 1.765 1.882 1.904 6.356 |
| VASP | supercell | pbesol | 300 eV | 99 | one point | -1 | −780.40698 | 1.747 1.766 6.357 6.457; 1.765 1.883 1.905 6.357 |
| VASP | supercell | r2scan+rvv10 | 420 eV | 100 | one point |  | −998.09312 | 1.306 1.310 6.340 6.381 |
| VASP | supercell | r2scan+rvv10 | 420 eV | 99 | one point | -2 | −978.14225 | 1.386 1.524 6.198 6.303 |
| VASP | supercell | r2scan+rvv10 | 420 eV | 99 | one point |  | −980.53354 | 1.024 1.061 1.071 6.154 |
| VASP | supercell | r2scan+rvv10 | 420 eV | 99 | one point | -1 | −979.53443 | 1.085 1.107 6.136 6.232; 1.139 1.307 1.333 6.135 |
